# A test for a moment under strain for F2-1: ZnCr2CuI2Br8

Its self-consistent runs, the preliminary ones and those for corrections included. Energies and band edges depend on the cutoff and k-points, and different programs and functionals share no zero. A gap that is reported also takes in k-points off these meshes
| Program | Functional | Cutoff (eV) | Cell | Å³/atom | k-points | Energy (eV) | Band edges on its mesh (eV) | Pressure (GPa) | Largest force (eV/Å) |
| --- | --- | --- | --- | --- | --- | --- | --- | --- | --- |
| Our DFT code | r2scan+rvv10 (spin) | 420 | Cu2Zn2Cr4I4Br16 | 28.519 | 16 | −108227.51084 | 4.2739 5.0754 | −0.126 | 0.1110 |
| Our DFT code | r2scan+rvv10 (spin) | 420 | Cu2Zn2Cr4I4Br16 | 28.519 | 16 | −108227.27619 |  | −0.215 | 0.3092 |
| Our DFT code | r2scan+rvv10 (spin) | 420 | Cu2Zn2Cr4I4Br16 | 28.519 | 16 | −108227.47148 | 4.3929 4.8967 | −0.093 | 0.0569 |
| Our DFT code | r2scan+rvv10 (spin) | 420 | Cu2Zn2Cr4I4Br16 | 28.519 | 16 | −108227.24815 |  | −0.214 | 0.3065 |
| Our DFT code | r2scan+rvv10 (spin) | 420 | Cu2Zn2Cr4I4Br16 | 28.519 | 16 | −108227.24815 |  | −0.218 | 0.3060 |
| Our DFT code | r2scan+rvv10 (spin) | 420 | Cu2Zn2Cr4I4Br16 | 28.519 | 16 | −108227.50224 | 4.3928 4.9139 | −0.094 | 0.0567 |
| Our DFT code | r2scan+rvv10 (spin) | 420 | Cu2Zn2Cr4I4Br16 | 28.519 | 16 | −108227.25080 |  | −0.217 | 0.3049 |
| Our DFT code | r2scan+rvv10 (spin) | 420 | Cu2Zn2Cr4I4Br16 | 28.519 | 16 | −108227.48315 | 4.2780 5.0565 | −0.138 | 0.1125 |
| Our DFT code | r2scan+rvv10 (spin) | 420 | Cu2Zn2Cr4I4Br16 | 28.519 | 16 | −108227.49912 | 4.2628 5.0756 | −0.117 | 0.1051 |
| Our DFT code | r2scan+rvv10 (spin) | 420 | Cu2Zn2Cr4I4Br16 | 28.519 | 16 | −108227.27324 |  | −0.216 | 0.3107 |
| Our DFT code | r2scan+rvv10 (spin) | 420 | Cu2Zn2Cr4I4Br16 | 28.519 | 16 | −108227.48303 | 4.2760 5.0635 | −0.140 | 0.1096 |
| Our DFT code | r2scan+rvv10 (spin) | 420 | Cu2Zn2Cr4I4Br16 | 28.519 | 16 | −108227.27322 |  | −0.216 | 0.3105 |
| Our DFT code | r2scan+rvv10 (non-collinear) | 420 | Cu2Zn2Cr4I4Br16 | 28.519 | 16 | −108227.48924 | 4.2846 5.0520 |  |  |
| Our DFT code | r2scan+rvv10 (non-collinear) | 420 | Cu2Zn2Cr4I4Br16 | 28.519 | 16 | −108227.51716 | 4.3144 5.0133 |  |  |
| Our DFT code | r2scan+rvv10 (non-collinear) | 420 | Cu2Zn2Cr4I4Br16 | 28.519 | 16 | −108227.51892 | 4.3166 5.0095 |  |  |
| Our DFT code | r2scan+rvv10 (spin) | 500 | Cu2Zn2Cr4I4Br16 | 28.519 | 19 | −108227.57118 | 4.2769 5.0658 | −0.132 | 0.1112 |
| Our DFT code | r2scan+rvv10 (non-collinear) | 500 | Cu2Zn2Cr4I4Br16 | 28.302 | 19 | −108227.58883 | 4.4009 5.1114 | −0.005 | 0.0109 |
| Our DFT code | r2scan+rvv10 (spin) | 500 | Cu2Zn2Cr4I4Br16 | 28.302 | 19 | −108227.38194 |  | −0.103 | 0.2342 |
